# Tests for magnetic moments: Sr2CdSi6Pb3O18

The nominal charges in Sr2CdSi6Pb3O18 are Sr +2, Cd +2, Si +4, Pb +2 and O -2.

Our DFT code, spin-polarised r²SCAN, polymorph F2 (state F2-1), seeded moments: parallel (some lines and columns)
Crystal: 30 atoms, lattice volume = 414.758 Å³
Starting moments: Σ|m| = 30 μB on 30 of 30 sites
SCF iter   1: F=-65223.533490 eV  dr2=4.49e1  M=0.000 μB ∫|m|=2.989 μB
SCF iter   2: F=-65236.197767 eV  dr2=1.73e1  M=0.000 μB ∫|m|=2.102 μB
SCF iter  10: F=-65242.824638 eV  dr2=1.06e-5  M=0.000 μB ∫|m|=0.100 μB
SCF iter  18: F=-65242.825048 eV  dr2=1.29e-11  M=0.000 μB ∫|m|=0.000 μB
SCF converged after 18 iterations
Magnetization: 0.0000 μB (107.0000 up, 107.0000 down)
Absolute magnetization: 0.0000 μB (∫|ρ↑−ρ↓|, with the PAW one-centre terms)
E sigma→0 (E₀):  -65242.825048 eV

Our DFT code, spin-polarised r²SCAN, polymorph F2 (state F2-1), seeded moments: opposed 1 (some lines and columns)
Crystal: 30 atoms, lattice volume = 414.758 Å³
Starting moments: Σ|m| = 30 μB on 30 of 30 sites
SCF iter   1: F=-65223.026682 eV  dr2=4.43e1  M=0.000 μB ∫|m|=5.052 μB
SCF iter   2: F=-65235.696277 eV  dr2=1.72e1  M=0.000 μB ∫|m|=4.132 μB
SCF iter  10: F=-65242.824343 eV  dr2=8.78e-6  M=0.000 μB ∫|m|=0.124 μB
SCF iter  18: F=-65242.825048 eV  dr2=3.14e-11  M=0.000 μB ∫|m|=0.000 μB
SCF converged after 18 iterations
Magnetization: 0.0000 μB (107.0000 up, 107.0000 down)
Absolute magnetization: 0.0000 μB (∫|ρ↑−ρ↓|, with the PAW one-centre terms)
E sigma→0 (E₀):  -65242.825048 eV

Our DFT code, spin-polarised r²SCAN, polymorph F2 (state F2-1), seeded moments: opposed 2 (some lines and columns)
Crystal: 30 atoms, lattice volume = 414.758 Å³
Starting moments: Σ|m| = 30 μB on 30 of 30 sites
SCF iter   1: F=-65223.079448 eV  dr2=4.44e1  M=0.000 μB ∫|m|=4.670 μB
SCF iter   2: F=-65235.783937 eV  dr2=1.72e1  M=0.000 μB ∫|m|=3.782 μB
SCF iter  10: F=-65242.824268 eV  dr2=8.45e-6  M=0.000 μB ∫|m|=0.130 μB
SCF iter  19: F=-65242.825048 eV  dr2=5.64e-12  M=0.000 μB ∫|m|=0.000 μB
SCF converged after 19 iterations
Magnetization: 0.0000 μB (107.0000 up, 107.0000 down)
Absolute magnetization: 0.0000 μB (∫|ρ↑−ρ↓|, with the PAW one-centre terms)
E sigma→0 (E₀):  -65242.825048 eV

Our DFT code, spin-polarised r²SCAN, polymorph F3 (state F3-1), seeded moments: parallel (some lines and columns)
Crystal: 60 atoms, lattice volume = 823.725 Å³
Starting moments: Σ|m| = 60 μB on 60 of 60 sites
SCF iter   1: F=-130445.192530 eV  dr2=9.28e1  M=0.000 μB ∫|m|=5.986 μB
SCF iter   2: F=-130471.508713 eV  dr2=3.60e1  M=0.000 μB ∫|m|=4.203 μB
SCF iter  10: F=-130485.737761 eV  dr2=1.82e-5  M=0.000 μB ∫|m|=0.219 μB
SCF iter  18: F=-130485.738752 eV  dr2=3.05e-11  M=0.000 μB ∫|m|=0.000 μB
SCF converged after 18 iterations
Magnetization: 0.0000 μB (214.0000 up, 214.0000 down)
Absolute magnetization: 0.0001 μB (∫|ρ↑−ρ↓|, with the PAW one-centre terms)
E sigma→0 (E₀):  -130485.738752 eV

Our DFT code, spin-polarised r²SCAN, polymorph F3 (state F3-1), seeded moments: opposed 1 (some lines and columns)
Crystal: 60 atoms, lattice volume = 823.725 Å³
Starting moments: Σ|m| = 60 μB on 60 of 60 sites
SCF iter   1: F=-130444.388980 eV  dr2=9.15e1  M=0.000 μB ∫|m|=9.712 μB
SCF iter   2: F=-130470.646069 eV  dr2=3.57e1  M=0.000 μB ∫|m|=7.935 μB
SCF iter  10: F=-130485.736937 eV  dr2=1.58e-5  M=0.000 μB ∫|m|=0.281 μB
SCF iter  18: F=-130485.738752 eV  dr2=1.07e-10  M=0.000 μB ∫|m|=0.000 μB
SCF converged after 18 iterations
Magnetization: 0.0000 μB (214.0000 up, 214.0000 down)
Absolute magnetization: 0.0001 μB (∫|ρ↑−ρ↓|, with the PAW one-centre terms)
E sigma→0 (E₀):  -130485.738752 eV

Our DFT code, spin-polarised r²SCAN, polymorph F3 (state F3-1), seeded moments: opposed 2 (some lines and columns)
Crystal: 60 atoms, lattice volume = 823.725 Å³
Starting moments: Σ|m| = 60 μB on 60 of 60 sites
SCF iter   1: F=-130444.179578 eV  dr2=9.20e1  M=0.000 μB ∫|m|=8.658 μB
SCF iter   2: F=-130470.698453 eV  dr2=3.59e1  M=0.000 μB ∫|m|=6.951 μB
SCF iter  10: F=-130485.736853 eV  dr2=1.51e-5  M=0.000 μB ∫|m|=0.283 μB
SCF iter  19: F=-130485.738752 eV  dr2=1.57e-11  M=0.000 μB ∫|m|=0.000 μB
SCF converged after 19 iterations
Magnetization: 0.0000 μB (214.0000 up, 214.0000 down)
Absolute magnetization: 0.0000 μB (∫|ρ↑−ρ↓|, with the PAW one-centre terms)
E sigma→0 (E₀):  -130485.738752 eV

Our DFT code, spin-polarised r²SCAN, polymorph S37, seeded moments: parallel (some lines and columns)
Crystal: 60 atoms, lattice volume = 838.005 Å³
Starting moments: Σ|m| = 60 μB on 60 of 60 sites
SCF iter   1: F=-130444.060464 eV  dr2=9.41e1  M=0.000 μB ∫|m|=5.962 μB
SCF iter   2: F=-130471.181621 eV  dr2=3.62e1  M=0.000 μB ∫|m|=4.199 μB
SCF iter  10: F=-130485.695001 eV  dr2=2.17e-5  M=0.000 μB ∫|m|=0.217 μB
SCF iter  18: F=-130485.695968 eV  dr2=3.37e-11  M=0.000 μB ∫|m|=0.000 μB
SCF converged after 18 iterations
Magnetization: 0.0000 μB (214.0000 up, 214.0000 down)
Absolute magnetization: 0.0001 μB (∫|ρ↑−ρ↓|, with the PAW one-centre terms)
E sigma→0 (E₀):  -130485.695968 eV

Our DFT code, spin-polarised r²SCAN, polymorph S37, seeded moments: opposed 1 (some lines and columns)
Crystal: 60 atoms, lattice volume = 838.005 Å³
Starting moments: Σ|m| = 60 μB on 60 of 60 sites
SCF iter   1: F=-130442.895066 eV  dr2=9.31e1  M=0.000 μB ∫|m|=9.584 μB
SCF iter   2: F=-130470.251956 eV  dr2=3.60e1  M=0.000 μB ∫|m|=7.797 μB
SCF iter  10: F=-130485.694190 eV  dr2=1.54e-5  M=0.000 μB ∫|m|=0.278 μB
SCF iter  19: F=-130485.695968 eV  dr2=1.34e-11  M=0.000 μB ∫|m|=0.000 μB
SCF converged after 19 iterations
Magnetization: 0.0000 μB (214.0000 up, 214.0000 down)
Absolute magnetization: 0.0000 μB (∫|ρ↑−ρ↓|, with the PAW one-centre terms)
E sigma→0 (E₀):  -130485.695968 eV

Our DFT code, spin-polarised r²SCAN, polymorph S37, seeded moments: opposed 2 (some lines and columns)
Crystal: 60 atoms, lattice volume = 838.005 Å³
Starting moments: Σ|m| = 60 μB on 60 of 60 sites
SCF iter   1: F=-130443.101404 eV  dr2=9.32e1  M=0.000 μB ∫|m|=8.678 μB
SCF iter   2: F=-130470.414276 eV  dr2=3.60e1  M=0.000 μB ∫|m|=6.959 μB
SCF iter  10: F=-130485.694157 eV  dr2=1.65e-5  M=0.000 μB ∫|m|=0.276 μB
SCF iter  19: F=-130485.695968 eV  dr2=1.15e-11  M=0.000 μB ∫|m|=0.000 μB
SCF converged after 19 iterations
Magnetization: 0.0000 μB (214.0000 up, 214.0000 down)
Absolute magnetization: 0.0000 μB (∫|ρ↑−ρ↓|, with the PAW one-centre terms)
E sigma→0 (E₀):  -130485.695968 eV

Our DFT code, spin-polarised r²SCAN, polymorph S614, seeded moments: parallel (some lines and columns)
Crystal: 60 atoms, lattice volume = 862.898 Å³
Starting moments: Σ|m| = 60 μB on 60 of 60 sites
SCF iter   1: F=-130443.712518 eV  dr2=9.34e1  M=0.000 μB ∫|m|=5.944 μB
SCF iter   2: F=-130471.680173 eV  dr2=3.40e1  M=0.000 μB ∫|m|=4.237 μB
SCF iter  10: F=-130484.913647 eV  dr2=2.49e-5  M=0.000 μB ∫|m|=0.224 μB
SCF iter  18: F=-130484.914672 eV  dr2=1.72e-11  M=0.000 μB ∫|m|=0.000 μB
SCF converged after 18 iterations
Magnetization: 0.0000 μB (214.0000 up, 214.0000 down)
Absolute magnetization: 0.0001 μB (∫|ρ↑−ρ↓|, with the PAW one-centre terms)
E sigma→0 (E₀):  -130484.914672 eV

Our DFT code, spin-polarised r²SCAN, polymorph S614, seeded moments: opposed 1 (some lines and columns)
Crystal: 60 atoms, lattice volume = 862.898 Å³
Starting moments: Σ|m| = 60 μB on 60 of 60 sites
SCF iter   1: F=-130442.936840 eV  dr2=9.20e1  M=0.000 μB ∫|m|=9.590 μB
SCF iter   2: F=-130470.798726 eV  dr2=3.38e1  M=0.000 μB ∫|m|=7.866 μB
SCF iter  10: F=-130484.913029 eV  dr2=1.69e-5  M=0.000 μB ∫|m|=0.269 μB
SCF iter  18: F=-130484.914672 eV  dr2=5.17e-11  M=0.000 μB ∫|m|=0.000 μB
SCF converged after 18 iterations
Magnetization: 0.0000 μB (214.0000 up, 214.0000 down)
Absolute magnetization: 0.0001 μB (∫|ρ↑−ρ↓|, with the PAW one-centre terms)
E sigma→0 (E₀):  -130484.914672 eV

Our DFT code, spin-polarised r²SCAN, polymorph S614, seeded moments: opposed 2 (some lines and columns)
Crystal: 60 atoms, lattice volume = 862.898 Å³
Starting moments: Σ|m| = 60 μB on 60 of 60 sites
SCF iter   1: F=-130442.947734 eV  dr2=9.24e1  M=0.000 μB ∫|m|=8.461 μB
SCF iter   2: F=-130470.944378 eV  dr2=3.39e1  M=0.000 μB ∫|m|=6.826 μB
SCF iter  10: F=-130484.912928 eV  dr2=1.93e-5  M=0.000 μB ∫|m|=0.271 μB
SCF iter  18: F=-130484.914672 eV  dr2=4.70e-11  M=0.000 μB ∫|m|=0.000 μB
SCF converged after 18 iterations
Magnetization: 0.0000 μB (214.0000 up, 214.0000 down)
Absolute magnetization: 0.0001 μB (∫|ρ↑−ρ↓|, with the PAW one-centre terms)
E sigma→0 (E₀):  -130484.914672 eV
